# The study of a defect in HSE06 for F1-1: LiInAgAuI6

Its self-consistent runs, the preliminary ones and those for corrections included. Energies and band edges depend on the cutoff and k-points, and different programs and functionals share no zero. A gap that is reported also takes in k-points off these meshes
| Program | Functional | Cutoff (eV) | Cell | Å³/atom | k-points | Energy (eV) | Band edges on its mesh (eV) | Pressure (GPa) | Largest force (eV/Å) |
| --- | --- | --- | --- | --- | --- | --- | --- | --- | --- |
| Our DFT code | r2scan+rvv10 | 500 | Li2Ag2Au2In2I12 | 37.026 | 7 | −143477.96490 | 4.8692 6.9580 | −0.126 | 0.0210 |
| Our DFT code | r2scan+rvv10 | 500 | Li2Ag2Au2In2I12 | 36.749 | 7 | −143477.96746 | 4.9585 7.0542 | −0.001 | 0.0005 |
| Our DFT code | r2scan+rvv10 | 500 | Li2Ag2Au2In2I12 | 36.749 | 31 | −143477.96835 | 4.9584 7.0542 | −0.001 | 0.0011 |
| Our DFT code | r2scan (the frozen core as stored) | 500 | Li2Ag2Au2In2I12 | 36.749 | 10 | −143517.31485 | 4.9744 7.0926 | 0.749 | 0.0310 |
| Our DFT code | r2scan (the frozen core as stored) | 500 | Li2Ag2Au2In2I12 | 36.749 | 31 | −143517.31586 | 4.9743 7.0926 | 0.748 | 0.0309 |
| Our DFT code | r2scan (the frozen core as stored) | 500 | Li2Ag2Au2In2I12 | 36.749 | 31 | −143517.31586 | 4.9743 7.0926 |  |  |
| Our DFT code | hse06 (the frozen core as stored) | 500 | Li2Ag2Au2In2I12 | 36.749 | 5 | −143327.73442 | 4.4665 7.2709 |  |  |
| Our DFT code | r2scan (the frozen core as stored) | 500 | Li2Ag2Au2In2I12 | 36.749 | 16 | −143517.31584 | 4.9415 7.0926 | 0.748 | 0.0309 |
| VASP | r2scan | 330 | Li2Ag2Au2In2I12 | 36.749 | 16 | −500.64777 |  | 0.577 | 0.0406 |
| VASP | r2scan+rvv10 | 330 | Li2Ag2Au2In2I12 | 36.749 | 16 | −495.55486 |  | −0.044 | 0.0221 |
| Our DFT code | r2scan | 500 | Li2Ag2Au2In2I12 | 36.749 | 10 | −143517.33190 | 4.9745 7.0946 | 0.750 | 0.0312 |
| Our DFT code | r2scan | 500 | Li2Ag2Au2In2I12 | 36.749 | 31 | −143517.33291 | 4.9744 7.0946 | 0.749 | 0.0311 |
| Our DFT code | r2scan | 500 | Li2Ag2Au2In2I12 | 36.749 | 10 | −143517.33190 | 4.9745 7.0946 |  |  |
| Our DFT code | r2scan | 500 | Li2Ag2Au2In2I12 | 36.749 | 13 | −143517.33276 | 4.9744 7.0946 |  |  |

Its other runs
| Program | Run | Functional | Cutoff or basis | Atoms | k-mesh | Charge | Energy (eV) | Levels round the gap (eV) |
| --- | --- | --- | --- | --- | --- | --- | --- | --- |
| VASP | supercell | pbesol | 300 eV | 60 | one point |  | −164.08210 | 2.017 2.115 4.068 4.094 |
| VASP | supercell | pbesol | 300 eV | 60 | one point | -1 | −159.72910 | 1.934 1.963 3.964 3.984 |
| VASP | supercell | pbesol | 300 eV | 60 | one point | -1 | −159.74319 | 2.011 2.108 3.965 3.987 |
| VASP | supercell | pbesol | 300 eV | 60 | one point | +1 | −163.75552 | 1.830 1.862 1.927 4.067 |
| VASP | supercell | pbesol | 300 eV | 60 | one point | +1 | −163.75473 | 1.835 1.865 1.932 4.064 |
| VASP | supercell | pbesol | 300 eV | 60 | one point | +1 | −163.76039 | 1.834 1.860 1.934 4.073 |
| VASP | supercell | pbesol | 300 eV | 60 | one point | +1 | −163.70880 | 1.813 1.896 4.059 4.088; 1.821 1.863 1.881 1.983 |
| VASP | supercell | pbesol | 300 eV | 60 | one point |  | −161.80742 | 1.884 1.963 4.032 4.057; 1.890 1.916 2.018 4.035 |
| VASP | supercell | pbesol | 300 eV | 60 | one point |  | −161.81036 | 1.893 1.974 4.029 4.055; 1.902 1.926 2.031 4.031 |
| VASP | supercell | pbesol | 300 eV | 60 | one point |  | −161.80456 | 1.883 1.958 4.035 4.058; 1.886 1.916 2.012 4.037 |
| VASP | supercell | r2scan+rvv10 | 330 eV | 60 | one point |  | −1486.73172 | 1.993 2.087 4.473 4.474 |
| VASP | supercell | r2scan+rvv10 | 330 eV | 60 | one point | -1 | −1469.95860 | 1.957 2.056 4.340 4.369 |
| VASP | supercell | r2scan+rvv10 | 330 eV | 60 | one point | +1 | −1473.83606 | 1.772 1.804 1.866 4.453 |
| VASP | supercell | r2scan+rvv10 | 330 eV | 60 | one point |  | −1471.96569 | 1.827 1.890 4.420 4.447; 1.851 1.873 1.983 4.422 |
| VASP | supercell distorted for a carrier | pbesol | 300 eV | 60 | one point | -1 | −158.98170 | 2.087 3.089 3.970 3.991 |
| VASP | supercell distorted for a carrier | pbesol | 300 eV | 60 | one point | -1 | −159.31269 | 2.169 2.679 3.909 3.934 |
| VASP | supercell distorted for a carrier | pbesol | 300 eV | 60 | one point | -1 | −159.58428 | 2.113 2.341 3.921 3.950 |
| VASP | supercell distorted for a carrier | r2scan+rvv10 | 330 eV | 60 | one point | -1 | −1469.10207 | 2.057 3.103 4.341 4.365 |
| VASP | supercell distorted for a carrier | r2scan+rvv10 | 330 eV | 60 | one point | -1 | −1469.55314 | 2.120 2.573 4.274 4.300 |
| VASP | supercell | pbesol | 300 eV | 60 | one point | -1 | −159.74348 | 2.016 2.113 3.963 3.988 |
| VASP | supercell | pbesol | 300 eV | 60 | one point | -1 | −159.74075 | 2.018 2.119 3.960 3.981 |
| VASP | supercell | pbesol | 300 eV | 60 | one point |  | −164.08180 | 2.011 2.111 4.075 4.101 |
| VASP | supercell | hse06 | 330 eV | 60 | one point | -1 | −173.38810 | 1.523 1.627 4.559 4.587 |
| VASP | supercell | hse06 | 330 eV | 60 | one point |  | −177.96365 | 1.543 1.647 4.685 4.704 |
| VASP | supercell | hse06 | 330 eV | 60 | one point |  | −175.03551 | 1.492 1.611 4.597 4.625; 1.493 1.613 2.237 4.598 |
